# The study of a defect for F2-1: Na13Li5Cu4Ag2Cl24

Its self-consistent runs, the preliminary ones and those for corrections included. Energies and band edges depend on the cutoff and k-points, and different programs and functionals share no zero. A gap that is reported also takes in k-points off these meshes
| Program | Functional | Cutoff (eV) | Cell | Å³/atom | k-points | Energy (eV) | Band edges on its mesh (eV) | Pressure (GPa) | Largest force (eV/Å) |
| --- | --- | --- | --- | --- | --- | --- | --- | --- | --- |
| Our DFT code | r2scan+rvv10 | 500 | Na13Li5Ag2Cu4Cl24 | 20.030 | 7 | −88166.76021 | 4.9310 7.2021 | 0.185 | 0.0229 |
| Our DFT code | r2scan+rvv10 | 500 | Na13Li5Ag2Cu4Cl24 | 20.164 | 7 | −88166.76553 | 4.8694 7.1267 | −0.015 | 0.0082 |
| Our DFT code | r2scan+rvv10 | 500 | Na13Li5Ag2Cu4Cl24 | 20.164 | 23 | −88166.76572 | 4.8838 7.1267 | −0.015 | 0.0082 |
| Our DFT code | r2scan (the frozen core as stored) | 500 | Na13Li5Ag2Cu4Cl24 | 20.164 | 7 | −88195.91201 | 4.8873 7.1828 | 0.722 | 0.0165 |
| Our DFT code | r2scan (the frozen core as stored) | 500 | Na13Li5Ag2Cu4Cl24 | 20.164 | 23 | −88195.91219 | 4.9017 7.1828 | 0.722 | 0.0165 |
| Our DFT code | r2scan (the frozen core as stored) | 500 | Na13Li5Ag2Cu4Cl24 | 20.164 | 23 | −88195.91219 | 4.9017 7.1828 |  |  |
| Our DFT code | hse06 (the frozen core as stored) | 500 | Na13Li5Ag2Cu4Cl24 | 20.164 | 6 | −88030.97311 | 3.8303 7.3792 |  |  |
| Our DFT code | r2scan (the frozen core as stored) | 500 | Na13Li5Ag2Cu4Cl24 | 20.164 | 14 | −88195.91219 | 4.9063 7.1828 | 0.722 | 0.0165 |
| VASP | r2scan | 330 | Na13Li5Ag2Cu4Cl24 | 20.164 | 14 | −369.68429 |  | 0.526 | 0.0226 |
| VASP | r2scan+rvv10 | 330 | Na13Li5Ag2Cu4Cl24 | 20.164 | 14 | −359.24265 |  | −0.200 | 0.0239 |
| Our DFT code | r2scan | 500 | Na13Li5Ag2Cu4Cl24 | 20.164 | 7 | −88195.92682 | 4.8900 7.1882 | 0.738 | 0.0163 |
| Our DFT code | r2scan | 500 | Na13Li5Ag2Cu4Cl24 | 20.164 | 23 | −88195.92700 | 4.9043 7.1882 | 0.738 | 0.0163 |
| Our DFT code | r2scan | 500 | Na13Li5Ag2Cu4Cl24 | 20.164 | 7 | −88195.92682 | 4.8900 7.1882 |  |  |
| Our DFT code | r2scan | 500 | Na13Li5Ag2Cu4Cl24 | 20.164 | 10 | −88195.92700 | 4.9065 7.1882 |  |  |
| VASP | r2scan+rvv10 | 330 | Ag1 | 17.278 | 104 | −21.04334 |  | −2.380 | 0.0000 |
| VASP | r2scan+rvv10 | 330 | Cu1 | 11.438 | 145 | −10.54021 |  | −0.856 | 0.0000 |
| VASP | r2scan+rvv10 | 330 | Li1 | 21.007 | 104 | −2.31577 |  | 0.021 | 0.0000 |
| VASP | r2scan+rvv10 | 330 | Na1 | 37.656 | 56 | −3.27556 |  | −0.249 | 0.0000 |
| Our DFT code | r2scan+rvv10 (spin) | 500 | Ag1Cl1 | 21.444 | 16 | −8686.32913 | 7.6884 9.1036 | −1.591 | 0.0000 |
| Our DFT code | r2scan+rvv10 | 500 | Ag1Cl1 | 20.808 | 10 | −8686.33447 | 8.0566 9.6260 | −0.030 | 0.0000 |
| Our DFT code | r2scan+rvv10 | 500 | Ag1Cl1 | 20.808 | 45 | −8686.33623 | 8.2089 9.6254 | −0.056 | 0.0000 |
| Our DFT code | r2scan+rvv10 (spin) | 500 | Cl4Cu3 | 20.841 | 12 | −24226.81543 |  | −0.455 | 0.0482 |
| Our DFT code | r2scan+rvv10 (spin) | 500 | Cl4Cu3 | 20.550 | 18 | −24226.83278 |  | −0.220 | 0.0296 |
| Our DFT code | r2scan+rvv10 | 420 | Cl4Cu3 | 20.550 | 20 | −24226.79570 |  | −0.410 | 0.0118 |
| Our DFT code | r2scan+rvv10 (spin) | 420 | Cl4Cu3 | 20.550 | 20 | −24226.81629 |  | −0.215 | 0.0268 |
| Our DFT code | r2scan+rvv10 (spin) | 420 | Cl4Cu3 | 20.550 | 20 | −24226.81635 |  | −0.211 | 0.0262 |
| Our DFT code | r2scan+rvv10 (spin) | 420 | Cl4Cu3 | 20.550 | 26 | −24226.81633 |  | −0.212 | 0.0259 |
| Our DFT code | r2scan+rvv10 (spin) | 500 | Cl4Cu3 | 20.550 | 66 | −24226.83334 |  | −0.210 | 0.0299 |
| Our DFT code | r2scan+rvv10 (spin) | 500 | Li1Cl1 | 16.998 | 20 | −1292.07630 | 1.2589 8.3681 | −1.232 | 0.0000 |
| Our DFT code | r2scan+rvv10 | 500 | Li1Cl1 | 16.384 | 16 | −1292.08098 | 1.5826 8.9243 | 0.025 | 0.0000 |
| Our DFT code | r2scan+rvv10 | 500 | Li1Cl1 | 16.384 | 56 | −1292.08111 | 1.5824 8.9242 | 0.021 | 0.0000 |
| Our DFT code | r2scan+rvv10 (spin) | 500 | Na1Cl1 | 21.943 | 16 | −2575.26157 | 0.8381 6.7464 | −0.482 | 0.0000 |
| Our DFT code | r2scan+rvv10 | 500 | Na1Cl1 | 21.677 | 10 | −2575.26246 | 0.9345 6.8956 | −0.138 | 0.0000 |
| Our DFT code | r2scan+rvv10 | 500 | Na1Cl1 | 21.677 | 45 | −2575.26263 | 0.9342 6.8955 | −0.141 | 0.0000 |

Its other runs
| Program | Run | Functional | Cutoff or basis | Atoms | k-mesh | Charge | Energy (eV) | Levels round the gap (eV) |
| --- | --- | --- | --- | --- | --- | --- | --- | --- |
| VASP | supercell | pbesol | 300 eV | 96 | one point |  | −338.13088 | 2.749 2.788 4.928 5.598 |
| VASP | supercell | pbesol | 300 eV | 97 | one point | +1 | −344.07230 | 2.769 2.799 4.850 5.411 |
| VASP | supercell | pbesol | 300 eV | 97 | one point | +1 | −344.05178 | 2.806 2.851 4.955 5.649 |
| VASP | supercell | pbesol | 300 eV | 97 | one point | +3 | −348.87042 | 2.136 2.165 2.201 4.927 |
| VASP | supercell | pbesol | 300 eV | 97 | one point | +3 | −349.03455 | 2.142 2.192 2.206 4.953 |
| VASP | supercell | pbesol | 300 eV | 97 | one point | -1 | −336.14407 | 2.832 3.201 5.021 5.378 |
| VASP | supercell | pbesol | 300 eV | 97 | one point | -1 | −336.26715 | 2.875 3.156 5.064 5.618 |
| VASP | supercell | pbesol | 300 eV | 97 | one point |  | −339.88958 | 2.791 3.805 4.959 5.088; 2.764 2.794 4.085 4.972 |
| VASP | supercell | pbesol | 300 eV | 97 | one point |  | −339.78536 | 2.795 3.696 5.047 5.634; 2.774 2.802 4.083 5.073 |
| VASP | supercell | pbesol | 300 eV | 97 | one point | +2 | −346.66849 | 2.269 2.291 4.857 5.447; 2.403 2.424 2.440 4.864 |
| VASP | supercell | r2scan+rvv10 | 330 eV | 96 | one point |  | −718.54358 | 2.556 2.601 5.108 5.741 |
| VASP | supercell | r2scan+rvv10 | 330 eV | 97 | one point | +1 | −730.37456 | 2.582 2.612 4.989 5.478 |
| VASP | supercell | r2scan+rvv10 | 330 eV | 97 | one point | -1 | −722.88507 | 2.707 3.007 5.265 5.787 |
| VASP | supercell | r2scan+rvv10 | 330 eV | 97 | one point |  | −726.17367 | 2.628 3.644 5.049 5.199; 2.585 2.634 4.191 5.056 |
| VASP | supercell | pbesol | 300 eV | 96 | one point |  | −338.12254 | 2.747 2.786 4.915 5.572 |
